# Excerpts of the magnetic runs: MnV3Pd2F21 (part 6 of 6)

These runs are our DFT code's, and start from VASP's structure. Unless another functional is named they are based on r²SCAN, with a Hubbard U where the polymorph has one.

The nominal charges in MnV3Pd2F21 are Mn +2, V +5, Pd +2 and F -1.

The lowest order's own cell after that relaxation, and its moments over 0.3 μB, polymorph S220
a =   5.1387   0.0116  -0.2858  (Å; length 5.147)
b =  -0.0081   5.3158   0.5072  (Å; length 5.340)
c =   0.1960  -4.8794  26.1339  (Å; length 26.586)
element  fractional position   moment (μB)
V        0.9405 0.3475 0.2553  +0.76
V        0.2188 0.6708 0.3759  +0.74
Mn       0.4457 0.8515 0.2576  +3.28
Pd       0.9992 0.4466 0.5018  -0.70
Pd       0.4951 0.9465 0.4990  -1.51
V        0.4405 0.8475 0.7553  -0.76
V        0.7188 0.1708 0.8759  -0.74
Mn       0.9457 0.3515 0.7576  -3.28
Pd       0.4992 0.9466 0.0018  +0.70
Pd       0.9951 0.4465 0.9990  +1.51

Starting structure, polymorph S252, as r²SCAN+rVV10 relaxed it
atoms  volume (Å³ an atom)
27     13.490

Our DFT code, linear response in r²SCAN+U, polymorph S252, in a first state, with U in = Mn 4.0 eV, Pd 4.0 eV, V 4.0 eV, cell repeated 2×1×1
Crystal: 54 atoms, lattice volume = 728.434 Å³
V (atom 21 and its equivalents): n₀ = 2.8141, χ₀ = -0.3040 eV⁻¹, χ = -0.1181 eV⁻¹, U = 5.174 eV
V (atom 22 and its equivalents): n₀ = 2.7956, χ₀ = -0.5114 eV⁻¹, χ = -0.1240 eV⁻¹, U = 6.077 eV
V (atom 23 and its equivalents): n₀ = 2.8158, χ₀ = -0.4619 eV⁻¹, χ = -0.1249 eV⁻¹, U = 5.837 eV
Mn (atom 24 and its equivalents): n₀ = 4.8226, χ₀ = -0.1465 eV⁻¹, χ = -0.0828 eV⁻¹, U = 5.251 eV
Pd (atom 25 and its equivalents): n₀ = 8.5112, χ₀ = -0.1309 eV⁻¹, χ = -0.0908 eV⁻¹, U = 3.360 eV
Pd (atom 26 and its equivalents): n₀ = 8.4991, χ₀ = -0.1550 eV⁻¹, χ = -0.0980 eV⁻¹, U = 3.645 eV

Our DFT code, linear response in r²SCAN+U, polymorph S252, in the lowest state of the search below, with U in = Mn 5.25 eV, Pd 3.5 eV, V 5.7 eV, cell repeated 2×1×1
Crystal: 54 atoms, lattice volume = 728.434 Å³
V (atom 21 and its equivalents): n₀ = 2.7528, χ₀ = -0.2887 eV⁻¹, χ = -0.1159 eV⁻¹, U = 5.167 eV
V (atom 22 and its equivalents): n₀ = 2.7420, χ₀ = -0.5053 eV⁻¹, χ = -0.1235 eV⁻¹, U = 6.082 eV
V (atom 23 and its equivalents): n₀ = 2.7628, χ₀ = -0.4534 eV⁻¹, χ = -0.1245 eV⁻¹, U = 5.825 eV
Mn (atom 24 and its equivalents): n₀ = 4.7968, χ₀ = -0.1378 eV⁻¹, χ = -0.0798 eV⁻¹, U = 5.271 eV
Pd (atom 25 and its equivalents): n₀ = 8.5133, χ₀ = -0.1364 eV⁻¹, χ = -0.0931 eV⁻¹, U = 3.388 eV
Pd (atom 26 and its equivalents): n₀ = 8.5003, χ₀ = -0.1639 eV⁻¹, χ = -0.1008 eV⁻¹, U = 3.696 eV

U by element, polymorph S252. The U used comes from the state before the last search, as the mean over that element's sites, and the last column is how far it moves when recalculated in that search's lowest state
element  U used (eV)  from             change (eV)
Mn       5.25         linear response  0.02
Pd       3.5          linear response  0.04
V        5.7          linear response  -0.01

Occupation-matrix control in r²SCAN+U, polymorph S252, V with 1 electrons on one of the cell's three V ions, over which the whole cell's energy is shared, while the others start as they last ended: 5 of 5 starts converged (the shell has 5 high-spin fillings), and the lowest 5 are listed
start            above lowest (eV an ion)  gap (eV)  moments (μB)
↑ z2, ↓ none     0.0000                    1.03      V |m| 0.00 to 0.78 Mn +3.21 Pd -0.00,-0.00
↑ xy, ↓ none     0.0001                    1.03      V |m| 0.00 to 0.78 Mn +3.21 Pd -0.00,-0.00
↑ xz, ↓ none     0.3611                    1.01      V |m| 0.00 to 0.77 Mn +3.21 Pd -0.00,-0.00
↑ yz, ↓ none     0.3790                    1.02      V |m| 0.00 to 0.77 Mn +3.21 Pd -0.00,-0.00
↑ x2-y2, ↓ none  2.2913                    0.22      V |m| 0.00 to 0.76 Mn +3.25 Pd -0.00,-0.00

Occupation-matrix control in r²SCAN+U, polymorph S252, V with 0 electrons on two of the cell's three V ions, over which the whole cell's energy is shared, while the others start as they last ended: 1 of 1 starts converged (the shell has 1 high-spin filling), and the lowest 1 are listed
start           above lowest (eV an ion)  gap (eV)  moments (μB)
↑ none, ↓ none  0.0000                    1.04      V |m| 0.00 to 0.78 Mn +3.21 Pd -0.00,-0.00

Occupation-matrix control in r²SCAN+U, polymorph S252, Mn with 4 electrons: 9 of 9 starts converged (the shell has 5 high-spin fillings), and the lowest 9 are listed
start                     above lowest (eV an ion)  gap (eV)  moments (μB)
↑ xz yz x2-y2 xy, ↓ none  0.0000                    1.03      V |m| 0.00 to 0.78 Mn +3.21 Pd -0.00,-0.00
↑ z2 yz x2-y2 xy, ↓ none  0.0000                    1.03      V |m| 0.00 to 0.78 Mn +3.21 Pd -0.00,-0.00
↑ z2 xz x2-y2 xy, ↓ none  0.0000                    1.03      V |m| 0.00 to 0.78 Mn +3.21 Pd -0.00,-0.00
↑ z2 xz yz x2-y2, ↓ none  0.0000                    1.03      V |m| 0.00 to 0.78 Mn +3.21 Pd -0.00,-0.00
↑ xz yz xy, ↓ xy          1.5045                    1.03      V |m| 0.00 to 0.76 Mn +1.58 Pd -0.00,-0.00
↑ z2 xz yz xy, ↓ none     1.5082                    0.17      F |m| 0.00 to 0.15 V |m| 0.00 to 0.79 Mn +3.10 Pd -0.00,-0.00
↑ xz xy, ↓ xz xy          1.7480                    1.04      V |m| 0.00 to 0.77 Mn +0.01 Pd -0.00,-0.00
↑ xz yz xy, ↓ yz          2.0360                    1.01      V |m| 0.00 to 0.77 Mn +1.61 Pd +0.00,+0.00
↑ yz xy, ↓ yz xy          3.6709                    1.07      V |m| 0.00 to 0.76 Mn +0.00 Pd -0.00,-0.00

Occupation-matrix control in r²SCAN+U, polymorph S252, Pd with 8 electrons: 12 of 12 starts converged (the shell has 10 high-spin fillings), and the lowest 10 are listed
start                               above lowest (eV an ion)  gap (eV)  moments (μB)
↑ z2 xz yz x2-y2 xy, ↓ xz yz xy     0.0000                    1.03      V |m| 0.00 to 0.78 Mn +3.21 Pd -0.00,-0.00
↑ z2 xz yz x2-y2 xy, ↓ z2 xz yz     0.0000                    1.03      V |m| 0.00 to 0.78 Mn +3.21 Pd -0.00,-0.00
↑ z2 xz yz xy, ↓ z2 xz yz xy        0.0000                    1.03      V |m| 0.00 to 0.78 Mn +3.21 Pd -0.00,-0.00
↑ xz yz x2-y2 xy, ↓ xz yz x2-y2 xy  0.0000                    1.04      V |m| 0.00 to 0.78 Mn +3.21 Pd -0.00,-0.00
↑ z2 xz yz x2-y2 xy, ↓ z2 xz x2-y2  0.0001                    1.03      V |m| 0.00 to 0.78 Mn +3.21 Pd +0.00,-0.00
↑ z2 xz yz x2-y2 xy, ↓ xz yz x2-y2  0.3457                    0.00      V |m| 0.00 to 0.78 Mn +3.21 Pd +1.15,+0.05
↑ z2 xz yz x2-y2 xy, ↓ xz x2-y2 xy  0.3457                    0.00      V |m| 0.00 to 0.78 Mn +3.21 Pd +1.15,+0.05
↑ z2 xz yz x2-y2 xy, ↓ z2 yz x2-y2  0.3457                    0.00      V |m| 0.00 to 0.78 Mn +3.21 Pd +1.15,+0.05
↑ z2 xz yz x2-y2 xy, ↓ z2 x2-y2 xy  0.5400                    0.03      V |m| 0.01 to 0.78 Mn +3.21 Pd +1.18,+1.18
↑ z2 xz yz x2-y2 xy, ↓ yz x2-y2 xy  0.5401                    0.03      V |m| 0.01 to 0.78 Mn +3.21 Pd +1.18,+1.18

U-ramping in r²SCAN+U, polymorph S252
share of U  E (eV)        gap (eV)
0           -43640.10023  0.168
0.1         -43638.02803  0.479
0.2         -43635.97772  0.574
0.4         -43631.93592  0.673
0.6         -43627.96727  0.755
0.8         -43624.06866  0.87
1           -43620.23876  1.027

The routes to the ground state at that U, polymorph S252. Each is named for its start, which the run is free to leave. The fillings tried have the nominal charge's count of electrons, or one within an electron of it. Where none of them beat the state that the search began with, an element's lowest filling is that state's
route                          E (eV)        gap (eV)  moments (μB)
lowest of all                  -43620.23955  1.045     V -0.74,+0.00,+0.00 Mn +3.21 Pd -0.00,-0.00
each element's lowest filling  -43620.23878  1.035     V +0.78,+0.01,+0.00 Mn +3.21 Pd -0.00,-0.00
Our code's search              -43620.23955  1.045     V -0.74,+0.00,+0.00 Mn +3.21 Pd -0.00,-0.00
U-ramping                      -43620.23876  1.027     V +0.78,+0.01,+0.00 Mn +3.21 Pd -0.00,-0.00

Unlike fillings after relaxation of the cell and atoms in r²SCAN+U+D4, polymorph S252. The spin orders are calculated on filling 1
state      atoms  volume (Å³ an atom)  space group  E (eV)        gap (eV)  moments (μB)
filling 1  27     13.963               P1           -43621.69515  1.385     V +0.79,+0.00,+0.00 Mn +3.25 Pd -0.00,-0.00
filling 2  27     13.598               P1           -43622.83863  2.057     F |m| 0.00 to 0.11 V +0.79,-0.78,+0.01 Mn +3.27 Pd +1.45,+0.69

The same in HSE06+D4, polymorph S252
state      E (eV)        gap (eV)  moments (μB)
filling 2  -43561.20827  1.882     F |m| 0.00 to 0.11 V +0.76,-0.74,+0.01 Mn +3.20 Pd +1.44,+0.63
filling 1  -43561.31453  1.306     V +0.76,+0.00,+0.00 Mn +3.18 Pd -0.00,+0.00

The primitive cell to which the supercells and wavevectors below refer, and its spins, polymorph S252
a =   4.9242   0.0032  -0.1036  (Å; length 4.925)
b =   0.0525   5.3262   0.1747  (Å; length 5.329)
c =   1.7136   1.5334  14.3887  (Å; length 14.571)
element  fractional position   moment (μB)
V        0.9822 0.4960 0.5206  +0.79
Mn       0.4944 0.9964 0.5274  +3.25


The order that is called the lowest from here on, polymorph S252
uudd in 100/011/002


Our DFT code, HSE06, polymorph S252, the lowest order, run in supercell 100/011/002
Crystal: 54 atoms, lattice volume = 753.984 Å³
Magnetization: 0.0000 μB (237.0000 up, 237.0000 down)
Absolute magnetization: 10.4456 μB (∫|ρ↑−ρ↓|, with the PAW one-centre terms)
E sigma→0 (E₀):  -87117.633973 eV

Our DFT code, HSE06, polymorph S252, a rival (uu in 100/010/001), run in supercell 100/011/002
Crystal: 54 atoms, lattice volume = 753.984 Å³
Magnetization: 10.0000 μB (242.0000 up, 232.0000 down)
Absolute magnetization: 10.5898 μB (∫|ρ↑−ρ↓|, with the PAW one-centre terms)
E sigma→0 (E₀):  -87117.619511 eV

That rival above the lowest order, polymorph S252. It is the closest among the orders that fit one supercell with the lowest, kept their moments before the hybrid and differ from it in the fitted pairs' alignments. The hybrid's difference is rounded to a hundredth of a meV
functional  meV a primitive cell
r²SCAN+U    0.293
HSE06       7.230
other orders that lie below that rival in r²SCAN+U and weren't run in HSE06: 1, the nearest within 0.096 meV of the lowest

No Monte Carlo for polymorph S252, as the fit doesn't determine the couplings: it misses an order that is left out by over two fifths of the rms energy
range of the orders' energies, a spin, over k_B (K): 15.3

The lowest order after its own relaxation in r²SCAN+U+D4, polymorph S252. A supercell has its own k-mesh, so this energy doesn't compare with the primitive cell's
state         atoms  volume (Å³ an atom)  space group  E (eV)        gap (eV)  moments (μB)
lowest order  54     13.963               P1           -87243.39109  1.396     V +0.77,-0.00,+0.00,-0.77,+0.00,-0.00 Mn +3.25,-3.25 Pd +0.00,-0.00,+0.00,-0.00


Our DFT code, the lowest of the runs with spin–orbit coupling, polymorph S252. Fully relativistic potentials give this energy a zero of its own.
  R²SCAN+U gives a shell that isn't half full too little orbital moment, in an f shell by several times, so its orbital and total
  moments here are unreliable
Magnetization: |M| = 0.0000 μB,  M = (-0.0000, -0.0000, +0.0000) μB
E sigma→0 (E₀):  -87202.561398 eV
--- Hubbard shell moments (per corrected site; Tr N in electrons; μ in μ_B) ---
  shell 0 (V): Tr N=2.7438  μ_S=(-0.1591, +1.0109, -0.1403)  μ_L=(+0.0019, -0.0222, -0.0012)  μ=(-0.1572, +0.9887, -0.1415)
  shell 1 (V): Tr N=2.7377  μ_S=(+0.0005, -0.0033, +0.0005)  μ_L=(+0.0000, +0.0001, -0.0001)  μ=(+0.0005, -0.0032, +0.0004)
  shell 2 (V): Tr N=2.7592  μ_S=(-0.0000, +0.0001, -0.0000)  μ_L=(+0.0000, -0.0000, -0.0000)  μ=(-0.0000, +0.0001, -0.0000)
  shell 3 (Mn): Tr N=4.7900  μ_S=(-0.6023, +3.8252, -0.5312)  μ_L=(+0.0034, -0.0203, +0.0034)  μ=(-0.5988, +3.8049, -0.5278)
  shell 4 (Pd): Tr N=8.5095  μ_S=(-0.0000, +0.0000, -0.0000)  μ_L=(+0.0000, -0.0000, +0.0000)  μ=(+0.0000, +0.0000, +0.0000)
  (the other shells' lines are left out)

Our DFT code, high-frequency dielectric tensor by linear response in HSE06, polymorph S252, and the hybrid's share of exact exchange
  2.736   -0.041    0.009
 -0.041    2.713    0.038
  0.009    0.038    2.594
3 / trace = 3 / 8.044 = 0.373


The lowest order's own cell after that relaxation, and its moments over 0.3 μB, polymorph S252
a =  -4.9083   0.0033   0.1170  (Å; length 4.910)
b =   0.0892  10.6050   0.3340  (Å; length 10.611)
c =  -1.6209   3.7966 -14.1559  (Å; length 14.746)
element  fractional position   moment (μB)
V        0.0241 0.5119 0.4790  +0.73
Mn       0.5123 0.7649 0.4731  +3.18
V        0.0241 0.0119 0.4790  -0.73
Mn       0.5123 0.2649 0.4731  -3.18

Starting structure, polymorph S364, as r²SCAN+rVV10 relaxed it
atoms  volume (Å³ an atom)
54     13.779

Our DFT code, linear response in r²SCAN+U, polymorph S364, in a first state, with U in = Mn 4.0 eV, Pd 4.0 eV, V 4.0 eV, cell repeated 1×1×1
Crystal: 54 atoms, lattice volume = 744.055 Å³
V (atom 42 and its equivalents): n₀ = 2.8128, χ₀ = -0.3061 eV⁻¹, χ = -0.1184 eV⁻¹, U = 5.181 eV
V (atom 43 and its equivalents): n₀ = 2.7950, χ₀ = -0.5097 eV⁻¹, χ = -0.1242 eV⁻¹, U = 6.064 eV
V (atom 44 and its equivalents): n₀ = 2.8178, χ₀ = -0.4654 eV⁻¹, χ = -0.1251 eV⁻¹, U = 5.843 eV
V (atom 45 and its equivalents): n₀ = 2.8143, χ₀ = -0.3034 eV⁻¹, χ = -0.1181 eV⁻¹, U = 5.171 eV
V (atom 46 and its equivalents): n₀ = 2.7951, χ₀ = -0.5137 eV⁻¹, χ = -0.1243 eV⁻¹, U = 6.072 eV
V (atom 47 and its equivalents): n₀ = 2.8180, χ₀ = -0.4656 eV⁻¹, χ = -0.1251 eV⁻¹, U = 5.843 eV
Mn (atom 48 and its equivalents): n₀ = 4.8247, χ₀ = -0.1469 eV⁻¹, χ = -0.0828 eV⁻¹, U = 5.269 eV
Mn (atom 49 and its equivalents): n₀ = 4.8243, χ₀ = -0.1470 eV⁻¹, χ = -0.0828 eV⁻¹, U = 5.274 eV
Pd (atom 50 and its equivalents): n₀ = 8.4964, χ₀ = -0.1570 eV⁻¹, χ = -0.0987 eV⁻¹, U = 3.659 eV
Pd (atom 51 and its equivalents): n₀ = 8.5128, χ₀ = -0.1307 eV⁻¹, χ = -0.0910 eV⁻¹, U = 3.324 eV
Pd (atom 52 and its equivalents): n₀ = 8.4987, χ₀ = -0.1536 eV⁻¹, χ = -0.0979 eV⁻¹, U = 3.614 eV
Pd (atom 53 and its equivalents): n₀ = 8.5132, χ₀ = -0.1303 eV⁻¹, χ = -0.0908 eV⁻¹, U = 3.321 eV

Our DFT code, linear response in r²SCAN+U, polymorph S364, in the lowest state of the search below, with U in = Mn 5.27 eV, Pd 3.48 eV, V 5.7 eV, cell repeated 1×1×1
Crystal: 54 atoms, lattice volume = 744.055 Å³
V (atom 42 and its equivalents): n₀ = 2.7512, χ₀ = -0.2904 eV⁻¹, χ = -0.1160 eV⁻¹, U = 5.173 eV
V (atom 43 and its equivalents): n₀ = 2.7413, χ₀ = -0.5036 eV⁻¹, χ = -0.1236 eV⁻¹, U = 6.071 eV
V (atom 44 and its equivalents): n₀ = 2.7649, χ₀ = -0.4526 eV⁻¹, χ = -0.1246 eV⁻¹, U = 5.816 eV
V (atom 45 and its equivalents): n₀ = 2.7530, χ₀ = -0.2882 eV⁻¹, χ = -0.1158 eV⁻¹, U = 5.165 eV
V (atom 46 and its equivalents): n₀ = 2.7415, χ₀ = -0.5082 eV⁻¹, χ = -0.1237 eV⁻¹, U = 6.080 eV
V (atom 47 and its equivalents): n₀ = 2.7650, χ₀ = -0.4527 eV⁻¹, χ = -0.1246 eV⁻¹, U = 5.816 eV
Mn (atom 48 and its equivalents): n₀ = 4.7986, χ₀ = -0.1380 eV⁻¹, χ = -0.0798 eV⁻¹, U = 5.285 eV
Mn (atom 49 and its equivalents): n₀ = 4.7982, χ₀ = -0.1381 eV⁻¹, χ = -0.0798 eV⁻¹, U = 5.290 eV
Pd (atom 50 and its equivalents): n₀ = 8.4974, χ₀ = -0.1667 eV⁻¹, χ = -0.1016 eV⁻¹, U = 3.718 eV
Pd (atom 51 and its equivalents): n₀ = 8.5148, χ₀ = -0.1364 eV⁻¹, χ = -0.0934 eV⁻¹, U = 3.356 eV
Pd (atom 52 and its equivalents): n₀ = 8.4998, χ₀ = -0.1627 eV⁻¹, χ = -0.1007 eV⁻¹, U = 3.669 eV
Pd (atom 53 and its equivalents): n₀ = 8.5152, χ₀ = -0.1360 eV⁻¹, χ = -0.0933 eV⁻¹, U = 3.352 eV

U by element, polymorph S364. The U used comes from the state before the last search, as the mean over that element's sites, and the last column is how far it moves when recalculated in that search's lowest state
element  U used (eV)  from             change (eV)
Mn       5.27         linear response  0.02
Pd       3.48         linear response  0.04
V        5.7          linear response  -0.01

Occupation-matrix control in r²SCAN+U, polymorph S364, V with 1 electrons on two of the cell's six V ions, over which the whole cell's energy is shared, while the others start as they last ended: 5 of 5 starts converged (the shell has 5 high-spin fillings), and the lowest 5 are listed
start            above lowest (eV an ion)  gap (eV)  moments (μB)
↑ xy, ↓ none     0.0000                    1.02      V |m| 0.00 to 0.79 Mn +3.21,+3.21 Pd |m| 0.00 to 0.00
↑ z2, ↓ none     0.0000                    1.02      V |m| 0.00 to 0.79 Mn +3.21,+3.21 Pd |m| 0.00 to 0.00
↑ yz, ↓ none     0.3656                    1.00      V |m| 0.00 to 0.77 Mn +3.21,+3.21 Pd |m| 0.00 to 0.00
↑ xz, ↓ none     0.3674                    1.00      V |m| 0.00 to 0.77 Mn +3.21,+3.21 Pd |m| 0.00 to 0.00
↑ x2-y2, ↓ none  2.2951                    0.21      V |m| 0.00 to 0.77 Mn +3.24,+3.24 Pd |m| 0.00 to 0.00

Occupation-matrix control in r²SCAN+U, polymorph S364, V with 0 electrons on four of the cell's six V ions, over which the whole cell's energy is shared, while the others start as they last ended: 1 of 1 starts converged (the shell has 1 high-spin filling), and the lowest 1 are listed
start           above lowest (eV an ion)  gap (eV)  moments (μB)
↑ none, ↓ none  0.0000                    1.03      V |m| 0.00 to 0.79 Mn +3.21,+3.21 Pd |m| 0.00 to 0.00

Occupation-matrix control in r²SCAN+U, polymorph S364, Mn with 4 electrons: 9 of 9 starts converged (the shell has 5 high-spin fillings), and the lowest 9 are listed
start                     above lowest (eV an ion)  gap (eV)  moments (μB)
↑ xz yz x2-y2 xy, ↓ none  0.0000                    1.02      V |m| 0.00 to 0.79 Mn +3.21,+3.21 Pd |m| 0.00 to 0.00
↑ z2 xz x2-y2 xy, ↓ none  0.0000                    1.01      V |m| 0.00 to 0.79 Mn +3.21,+3.21 Pd |m| 0.00 to 0.00
↑ z2 yz x2-y2 xy, ↓ none  0.0000                    1.02      V |m| 0.00 to 0.79 Mn +3.21,+3.21 Pd |m| 0.00 to 0.00
↑ z2 xz yz x2-y2, ↓ none  0.0000                    1.01      V |m| 0.00 to 0.79 Mn +3.21,+3.21 Pd |m| 0.00 to 0.00
↑ xz yz xy, ↓ xy          1.4995                    1.02      V |m| 0.00 to 0.76 Mn +1.58,+1.57 Pd |m| 0.00 to 0.00
↑ z2 xz yz xy, ↓ none     1.5093                    0.20      F |m| 0.00 to 0.15 V |m| 0.00 to 0.80 Mn +3.10,+3.10 Pd |m| 0.00 to 0.00
↑ yz xy, ↓ yz xy          1.7438                    1.03      V |m| 0.00 to 0.77 Mn +0.01,+0.00 Pd |m| 0.00 to 0.00
↑ xz xy, ↓ xz xy          1.7442                    1.03      V |m| 0.00 to 0.77 Mn +0.00,+0.00 Pd |m| 0.00 to 0.00
↑ xz yz xy, ↓ xz          2.0759                    1.01      V |m| 0.00 to 0.77 Mn +1.61,+1.61 Pd |m| 0.00 to 0.00

Occupation-matrix control in r²SCAN+U, polymorph S364, Pd with 8 electrons: 12 of 12 starts converged (the shell has 10 high-spin fillings), and the lowest 10 are listed
start                               above lowest (eV an ion)  gap (eV)  moments (μB)
↑ z2 xz yz x2-y2 xy, ↓ yz x2-y2 xy  0.0000                    1.01      V |m| 0.00 to 0.79 Mn +3.21,+3.21 Pd |m| 0.00 to 0.00
↑ z2 xz yz xy, ↓ z2 xz yz xy        0.0000                    1.02      V |m| 0.00 to 0.79 Mn +3.21,+3.21 Pd |m| 0.00 to 0.00
↑ xz yz x2-y2 xy, ↓ xz yz x2-y2 xy  0.0000                    0.98      V |m| 0.00 to 0.79 Mn +3.21,+3.21 Pd |m| 0.00 to 0.00
↑ z2 xz yz x2-y2 xy, ↓ z2 x2-y2 xy  0.2723                    0.11      V |m| 0.00 to 0.79 Mn +3.21,+3.21 Pd |m| 0.01 to 1.31
↑ z2 xz yz x2-y2 xy, ↓ z2 xz yz     0.2834                    0.00      V |m| 0.00 to 0.79 Mn +3.21,+3.21 Pd |m| 0.02 to 1.21
↑ z2 xz yz x2-y2 xy, ↓ z2 yz x2-y2  0.2894                    0.00      V |m| 0.00 to 0.79 Mn +3.21,+3.21 Pd |m| 0.02 to 1.21
↑ z2 xz yz x2-y2 xy, ↓ xz yz x2-y2  0.2984                    1.03      V |m| 0.00 to 0.77 Mn +3.21,+1.55 Pd |m| 0.00 to 0.00
↑ z2 xz yz x2-y2 xy, ↓ z2 xz x2-y2  0.3423                    0.00      V |m| 0.00 to 0.79 Mn +3.21,+3.21 Pd |m| 0.03 to 1.17
↑ z2 xz yz x2-y2 xy, ↓ xz yz xy     0.5297                    0.00      V |m| 0.00 to 0.78 Mn +3.21,+3.21 Pd |m| 1.02 to 1.19
↑ z2 xz yz x2-y2 xy, ↓ xz x2-y2 xy  0.5297                    0.00      V |m| 0.00 to 0.78 Mn +3.21,+3.21 Pd |m| 1.04 to 1.19

U-ramping in r²SCAN+U, polymorph S364
share of U  E (eV)        gap (eV)
0           -87280.07173  0.157
0.1         -87275.92701  0.369
0.2         -87271.82508  0.448
0.4         -87263.73761  0.508
0.6         -87255.79492  0.564
0.8         -87247.994    0.882
1           -87240.33067  1.031

The routes to the ground state at that U, polymorph S364. Each is named for its start, which the run is free to leave. The fillings tried have the nominal charge's count of electrons, or one within an electron of it. Where none of them beat the state that the search began with, an element's lowest filling is that state's
route                          E (eV)        gap (eV)  moments (μB)
lowest of all                  -87240.33069  1.018     V +0.79,+0.01,+0.00,+0.78,+0.01,+0.00 Mn +3.21,+3.21 Pd -0.00,-0.00,-0.00,-0.00
each element's lowest filling  -87240.33069  1.023     V +0.79,+0.01,+0.00,+0.78,+0.01,+0.00 Mn +3.21,+3.21 Pd -0.00,-0.00,-0.00,-0.00
Our code's search              -87240.33042  1.033     V -0.74,+0.00,+0.00,-0.74,+0.00,+0.00 Mn +3.21,+3.21 Pd -0.00,-0.00,-0.00,-0.00
U-ramping                      -87240.33067  1.031     V +0.79,+0.01,+0.00,+0.78,+0.00,+0.00 Mn +3.21,+3.21 Pd -0.00,-0.00,-0.00,-0.00

Unlike fillings after relaxation of the cell and atoms in r²SCAN+U+D4, polymorph S364. The spin orders are calculated on filling 1
state      atoms  volume (Å³ an atom)  space group  E (eV)        gap (eV)  moments (μB)
filling 1  54     14.482               P1           -87243.08219  1.229     V +0.79,+0.00,+0.00,+0.79,+0.00,+0.00 Mn +3.25,+3.25 Pd -0.00,-0.00,-0.00,-0.00
filling 2  54     14.015               P1           -87244.75897  1.211     V +0.79,+0.02,+0.01,+0.80,-0.78,+0.01 Mn +3.25,+3.26 Pd +0.71,+1.45,+0.02,+1.42
filling 3  54     14.26                P1           -87243.81488  1.338     F |m| 0.00 to 0.10 V +0.79,+0.00,+0.00,+0.80,+0.80,+0.01 Mn +3.26,+3.28 Pd +0.69,-0.00,+0.00,-0.00

The same in HSE06+D4, polymorph S364
state      E (eV)        gap (eV)  moments (μB)
filling 2  -87122.45479  1.195     V +0.76,-0.02,+0.00,+0.76,-0.74,+0.01 Mn +3.17,+3.19 Pd +0.66,+1.43,+0.04,+1.41
filling 3  -87122.42496  1.521     F |m| 0.00 to 0.12 V +0.76,+0.00,+0.00,+0.77,+0.76,+0.00 Mn +3.18,+3.20 Pd +0.64,+0.00,+0.00,+0.00
filling 1  -87122.69273  1.193     V +0.76,+0.00,+0.00,+0.76,+0.00,+0.00 Mn +3.18,+3.18 Pd +0.00,-0.00,+0.00,-0.00

The primitive cell to which the supercells and wavevectors below refer, and its spins, polymorph S364
a =   4.9399  -0.0174   0.0032  (Å; length 4.940)
b =  -0.1386  10.6082   0.0713  (Å; length 10.609)
c =  -1.8591  -2.5169  14.9055  (Å; length 15.230)
element  fractional position   moment (μB)
V        0.6943 0.3697 0.5233  +0.79
V        0.6950 0.8697 0.5228  +0.79
Mn       0.1838 0.1219 0.5283  +3.25
Mn       0.1840 0.6219 0.5284  +3.25

Collinear spin orders in r²SCAN+U, polymorph S364: the lowest 14 of 36, each against parallel spins in its own supercell (rows of the matrix on the primitive cell)
supercell    spins     above parallel (meV a primitive cell)  gap (eV)
100/010/001  uddu      -0.298                                 1.24
100/010/002  uuuuuddu  -0.153                                 1.23
100/011/002  uududdud  -0.012                                 1.24
101/010/002  uudddduu  0.070                                  1.24
101/011/002  uuuuuduu  0.820                                  1.23
100/010/002  uuuuuduu  0.839                                  1.23
101/011/002  uuuddddu  0.959                                  1.24
101/010/002  uuuuuuud  0.968                                  1.23
100/011/002  uudddduu  1.449                                  1.24
101/010/002  uuuudduu  1.626                                  1.23
100/010/001  uduu      1.677                                  1.23
101/011/002  uuuudduu  1.678                                  1.23
100/011/002  uuuudduu  1.710                                  1.23
101/010/002  uduuduuu  1.727                                  1.23

The order that is called the lowest from here on, polymorph S364
uddu in 100/010/001


Our DFT code, HSE06, polymorph S364, the lowest order, run in supercell 100/010/002
Crystal: 108 atoms, lattice volume = 1564.039 Å³
Magnetization: 0.0000 μB (474.0000 up, 474.0000 down)
Absolute magnetization: 20.8746 μB (∫|ρ↑−ρ↓|, with the PAW one-centre terms)
E sigma→0 (E₀):  -174235.731465 eV

Our DFT code, HSE06, polymorph S364, a rival (uuuuuddu in 100/010/002), run in supercell 100/010/002
Crystal: 108 atoms, lattice volume = 1564.039 Å³
Magnetization: 10.0000 μB (479.0000 up, 469.0000 down)
Absolute magnetization: 21.0169 μB (∫|ρ↑−ρ↓|, with the PAW one-centre terms)
E sigma→0 (E₀):  -174235.716075 eV

That rival above the lowest order, polymorph S364. It is the closest among the orders that fit one supercell with the lowest, kept their moments before the hybrid and differ from it in the fitted pairs' alignments. The hybrid's difference is rounded to a hundredth of a meV
functional  meV a primitive cell
r²SCAN+U    0.145
HSE06       7.700

Classical Monte Carlo on the fitted couplings, without anisotropy, polymorph S364. Those that aren't determined keep the damped fit's own values. The order parameter m is the root of the spins' share in their strongest wavevector, and the other columns are the largest cell's. χ is from the net moment's mean square with nothing subtracted, so in a cell with a net moment it grows with the cell
T (K)  m, 256 spins  m, 1152 spins  m, 3456 spins  C (k_B a spin)  χ (μB/T a spin)  net moment / saturation  wavevector
0.457  0.792         0.644          0.613          1.07            0.0735           0.003                    0.222 0.25 0.5
0.606  0.750         0.588          0.532          0.86            0.0798           0.004                    0.222 0.25 0.667
0.804  0.768         0.595          0.594          1.17            0.0779           0.004                    0.222 0.25 0.333
1.07   0.768         0.584          0.495          1.15            0.0782           0.005                    0.222 0.25 0
1.42   0.752         0.617          0.486          1.05            0.0797           0.006                    0.222 0.25 0.333
1.88   0.783         0.592          0.490          1.15            0.0766           0.006                    0.222 0.25 0.333
2.32   0.749         0.601          0.488          1.14            0.0779           0.007                    0.222 0.25 0
3.08   0.739         0.542          0.469          1.07            0.0859           0.009                    0.222 0.25 0.5
4.09   0.650         0.498          0.437          1.10            0.0715           0.009                    0.222 0.25 0.5
5.06   0.627         0.498          0.397          1.24            0.0847           0.011                    0.222 0.25 0.833
6.72   0.492         0.333          0.309          1.88            0.0995           0.014                    0.222 0.25 0.833
8.91   0.332         0.194          0.143          1.19            0.125            0.017                    0.222 0.25 0.833
11     0.276         0.149          0.098          0.72            0.102            0.018                    0.222 0.25 0.833
14.6   0.245         0.128          0.079          0.28            0.0843           0.018                    0.222 0.25 0

Peaks in that Monte Carlo, polymorph S364
spins  peak of m's variance (K)  maximum of smoothed C (K)  its height (k_B a spin)
256    0.74                      6.72                       1.80
1152   1.56                      6.26                       1.87
3456   0.81                      6.72                       1.73
peak of m's variance for 8 sets of couplings drawn from the fit's errors, each cooled through half as many temperatures, 256 spins (K): 1.75, 0.6, 2.38, 0.93, 0.75, 1.15, 0.73, 1.42
their standard deviation (K): 0.61
m at the lowest temperature (0.457 K), from the smallest cell to the largest: 0.792, 0.644, 0.613
the largest cell's strongest wavevector at the 9 temperatures below the peak: 0.222 0.25 0.5 at 3; 0.222 0.25 0.667 at 2; 0.222 0.25 0.833 at 2; 0.222 0.25 0.333 at 2
its highest m there: 0.637, too low to establish an order with one wavevector
m stays large well above the peak of its variance, so that peak may lie below the temperature at which the order is lost

The lowest order after its own relaxation in r²SCAN+U+D4, polymorph S364
state         atoms  volume (Å³ an atom)  space group  E (eV)        gap (eV)  moments (μB)
lowest order  54     14.46                P1           -87243.08294  1.241     V +0.77,-0.00,-0.00,-0.77,+0.00,+0.00 Mn -3.25,+3.25 Pd -0.00,-0.00,+0.00,+0.00


Our DFT code, the lowest of the runs with spin–orbit coupling, polymorph S364. Fully relativistic potentials give this energy a zero of its own.
  R²SCAN+U gives a shell that isn't half full too little orbital moment, in an f shell by several times, so its orbital and total
  moments here are unreliable
Magnetization: |M| = 0.0000 μB,  M = (-0.0000, +0.0000, +0.0000) μB
E sigma→0 (E₀):  -87202.315896 eV
--- Hubbard shell moments (per corrected site; Tr N in electrons; μ in μ_B) ---
  shell 0 (V): Tr N=2.7426  μ_S=(+0.1920, -1.0087, +0.0878)  μ_L=(-0.0053, +0.0229, +0.0015)  μ=(+0.1866, -0.9858, +0.0893)
  shell 1 (V): Tr N=2.7386  μ_S=(-0.0006, +0.0032, -0.0003)  μ_L=(+0.0001, -0.0001, +0.0001)  μ=(-0.0005, +0.0031, -0.0003)
  shell 2 (V): Tr N=2.7621  μ_S=(-0.0000, +0.0001, -0.0000)  μ_L=(-0.0000, -0.0000, +0.0000)  μ=(-0.0000, +0.0001, -0.0000)
  shell 3 (V): Tr N=2.7425  μ_S=(-0.1920, +1.0087, -0.0878)  μ_L=(+0.0054, -0.0228, -0.0016)  μ=(-0.1866, +0.9859, -0.0895)
  shell 4 (V): Tr N=2.7386  μ_S=(+0.0006, -0.0032, +0.0003)  μ_L=(-0.0001, +0.0001, -0.0001)  μ=(+0.0005, -0.0031, +0.0003)
  (the other shells' lines are left out)



Our DFT code, high-frequency dielectric tensor by linear response in HSE06, polymorph S364, and the hybrid's share of exact exchange
  2.647   -0.010   -0.002
 -0.010    2.656   -0.011
 -0.002   -0.011    2.605
3 / trace = 3 / 7.909 = 0.379


The lowest order's own cell after that relaxation, and its moments over 0.3 μB, polymorph S364
a =   4.9138  -0.0200   0.0072  (Å; length 4.914)
b =  -0.1435  10.5608   0.0636  (Å; length 10.562)
c =  -1.8359  -2.5150  14.8502  (Å; length 15.173)
element  fractional position   moment (μB)
V        0.6987 0.3717 0.5231  +0.74
V        0.6990 0.8716 0.5228  -0.74
Mn       0.1881 0.1234 0.5276  -3.18
Mn       0.1882 0.6234 0.5276  +3.18
